# Thermal conductivity of the lattice: YbTi6CoSbAuF36, polymorph F2

The nominal charges in YbTi6CoSbAuF36 are Yb +3, Ti +4, Co +3, Sb +3, Au +3 and F -1.

Thermal conductivity of the lattice of polymorph F2, from three-phonon and isotope scattering in the learned potential (phono3py, relaxation times, with the terms between branches)
Polymorph F2's values are those of ordering F2-1 (P1, 46 atoms) alone. It stands for 100% of the weight at 300 K, which is its own and that of any other orderings that weren't calculated and are assigned to it. It is periodic, so disorder among the sites isn't included.
| T (K) | Mean over directions (W/(m K)) | Share from coherence between branches |
| --- | --- | --- |
| 100 | 0.807 | 23% |
| 200 | 0.700 | 54% |
| 300 | 0.723 | 68% |
| 600 | 0.780 | 84% |
| 900 | 0.812 | 89% |

At 300 K, in W/(m K)
| Mean | Error bar | Along a | Along b | Along c | Mean with 30 nm grains |
| --- | --- | --- | --- | --- | --- |
| 0.72 | ±0.12 | 0.925 | 0.591 | 0.662 | 0.695 |

Sources of the error bar of F2, added in quadrature
| Source | Arithmetic | Change (W/(m K)) |
| --- | --- | --- |
| Mesh, carried on to an endless one | (0.723 − 0.668)/(∛(96/30) − 1) | 0.116 |
| Range of the constants | 0.679 − 0.668 | 0.011 |

Diffusivity κ/C and effusivity √(κC) of F2, from the mean conductivity and the harmonic heat capacity
| T (K) | κ (W/(m K)) | C (MJ/(m³ K)) | Diffusivity (mm²/s) | Effusivity (W √s/(m² K)) |
| --- | --- | --- | --- | --- |
| 100 | 0.807 | 1.17 | 0.692 | 970 |
| 300 | 0.723 | 2.27 | 0.319 | 1280 |
| 600 | 0.780 | 2.63 | 0.296 | 1430 |

The modes of F2 at 300 K, with medians weighted by the heat carried as particles
| Median frequency (THz) | Speed (km/s) | Lifetime (ps) | Mean free path (nm) |
| --- | --- | --- | --- |
| 1.4 | 1.19 | 1.7 | 1.7 |

Anharmonicity of F2
| T (K) | Width ÷ frequency, capped at 100%, mean by heat capacity | Heat capacity in overdamped modes | Anharmonic share of the rms force |
| --- | --- | --- | --- |
| 100 | 1.8% | 0.0% | 21% |
| 300 | 5.1% | 0.0% | 34% |
| 600 | 9.7% | 0.0% | 73% |

Limits and warnings
The bar is the mean's alone, and covers the mesh and the range of the third-order constants, but those constants weren't tested against DFT for F2. It doesn't cover the harmonic supercell's size, four-phonon scattering, the shift of frequencies with temperature or defects, which may matter more.
For these phonons DFT's structure of F2 was relaxed afresh in the learned potential, which changed it by 3.1% in volume and up to 0.32 Å in an atom's place. The phonons are those of the result, which can differ from the search's structure too.
With the force constants interpolated between the supercell's own wave vectors, F2 has imaginary modes down to 0.13i THz, which are left out of any sum that meets them. At q = (0, 0, 1/6) in the conventional cell's reciprocal axes, interpolation gives 0.13i THz, and a supercell that holds that wave vector gives 0.20 THz. So that mode is an artefact of the interpolation.
The potential has no spins, so magnetic order, its heat capacity and its coupling to the lattice are left out.
In F2 73% of the rms force at 600 K isn't harmonic, so its values at that temperature and above are rough.
No separate long-range electric term is added to the phonons, so the splitting of longitudinal from transverse optical modes is missing at Γ and rough near it.
The values are for a perfect crystal, and assume that the phase survives at each temperature.

Wall time and hardware
The test of anharmonicity, the third-order constants and phono3py's three runs, in the learned potential, for F2 (46 atoms in the cell): 1,003 s on one H100 and 20 CPU cores, both shared with up to five other calculations.




Further known sources of error: the mesh of k-points or wave vectors.